# Tests for magnetic moments: CaSm5Po4P3

The nominal charges in CaSm5Po4P3 are Ca +2, Sm +3, Po -2 and P -3.

Our DFT code, spin-polarised r²SCAN+U with U in eV of Sm 4.0 (a trial value), polymorph F2 (state F2-38), seeded moments: free atoms (some lines and columns)
Crystal: 52 atoms, lattice volume = 1606.533 Å³
Starting moments: Σ|m| = 100 μB on 20 of 52 sites
SCF iter   1: F=-449434.479668 eV  dr2=2.79e3  M=145.608 μB ∫|m|=150.048 μB
SCF iter   2: F=-448970.828077 eV  dr2=3.09e3  M=98.010 μB ∫|m|=107.891 μB
SCF iter  34: F=-434329.231845 eV  dr2=1.79e4  M=41.614 μB ∫|m|=89.769 μB
SCF iter  67: F=-452090.158720 eV  dr2=2.44e-5  M=55.803 μB ∫|m|=107.568 μB
SCF converged after 67 iterations
Magnetization: 55.8035 μB (429.9017 up, 374.0983 down)
Absolute magnetization: 108.6677 μB (∫|ρ↑−ρ↓|, with the PAW one-centre terms)
E sigma→0 (E₀):  -452090.128782 eV

Our DFT code, spin-polarised r²SCAN+U with U in eV of Sm 4.0 (a trial value), polymorph F2 (state F2-38), seeded moments: nominal charges (some lines and columns)
Crystal: 52 atoms, lattice volume = 1606.533 Å³
Starting moments: Σ|m| = 95 μB on 20 of 52 sites
SCF iter   1: dr2=2.82e3  M=131.808 μB ∫|m|=135.853 μB
SCF iter   2: dr2=4.50e2  M=114.501 μB ∫|m|=119.845 μB
SCF iter  21: F=-452090.971733 eV  dr2=1.43e0  M=102.973 μB ∫|m|=112.109 μB
SCF iter  40: F=-452092.296900 eV  dr2=1.01e-5  M=102.695 μB ∫|m|=112.434 μB
SCF converged after 40 iterations
Magnetization: 102.6952 μB (453.3476 up, 350.6524 down)
Absolute magnetization: 112.4501 μB (∫|ρ↑−ρ↓|, with the PAW one-centre terms)
E sigma→0 (E₀):  -452092.260599 eV

Our DFT code, spin-polarised r²SCAN+U with U in eV of Sm 4.0 (a trial value), polymorph F2 (state F2-38), seeded moments: last state (some lines and columns)
Crystal: 52 atoms, lattice volume = 1606.533 Å³
Starting moments: Σ|m| = 107.3 μB on 33 of 52 sites
SCF iter   1: dr2=2.85e3  M=138.767 μB ∫|m|=143.331 μB
SCF iter   2: dr2=1.83e2  M=107.433 μB ∫|m|=113.062 μB
SCF iter  38: F=-452091.963170 eV  dr2=3.71e-1  M=103.430 μB ∫|m|=111.787 μB
SCF iter  75: F=-452092.296789 eV  dr2=4.80e-5  M=102.711 μB ∫|m|=112.421 μB
SCF converged after 75 iterations
Magnetization: 102.7110 μB (453.3555 up, 350.6445 down)
Absolute magnetization: 112.4371 μB (∫|ρ↑−ρ↓|, with the PAW one-centre terms)
E sigma→0 (E₀):  -452092.260342 eV

Our DFT code, spin-polarised r²SCAN+U with U in eV of Sm 4.22 (matched to HSE06), polymorph S1, seeded moments: free atoms (some lines and columns)
Crystal: 26 atoms, lattice volume = 793.548 Å³
Starting moments: Σ|m| = 50 μB on 10 of 26 sites
SCF iter   1: F=-224651.262022 eV  dr2=1.47e3  M=72.781 μB ∫|m|=74.784 μB
SCF iter   2: F=-224003.176260 eV  dr2=2.04e3  M=52.457 μB ∫|m|=56.476 μB
SCF iter  35: F=-224137.659517 eV  dr2=1.96e3  M=29.430 μB ∫|m|=51.693 μB
SCF iter  69: F=-226041.926237 eV  dr2=1.73e-6  M=32.291 μB ∫|m|=47.913 μB
SCF converged after 69 iterations
Magnetization: 32.2915 μB (217.1457 up, 184.8543 down)
Absolute magnetization: 49.7464 μB (∫|ρ↑−ρ↓|, with the PAW one-centre terms)
E sigma→0 (E₀):  -226041.909968 eV

Our DFT code, spin-polarised r²SCAN+U with U in eV of Sm 4.22 (matched to HSE06), polymorph S1, seeded moments: nominal charges (some lines and columns)
Crystal: 26 atoms, lattice volume = 793.548 Å³
Starting moments: Σ|m| = 47.5 μB on 10 of 26 sites
SCF iter   1: dr2=1.63e3  M=68.656 μB ∫|m|=70.692 μB
SCF iter   2: dr2=1.47e2  M=55.007 μB ∫|m|=57.803 μB
SCF iter  17: F=-226045.721666 eV  dr2=1.40e0  M=52.391 μB ∫|m|=55.855 μB
SCF iter  33: F=-226046.998783 eV  dr2=4.93e-6  M=52.399 μB ∫|m|=55.994 μB
SCF converged after 33 iterations
Magnetization: 52.3987 μB (227.1993 up, 174.8007 down)
Absolute magnetization: 55.9993 μB (∫|ρ↑−ρ↓|, with the PAW one-centre terms)
E sigma→0 (E₀):  -226046.982415 eV

Our DFT code, spin-polarised r²SCAN+U with U in eV of Sm 4.22 (matched to HSE06), polymorph S1, seeded moments: last state (some lines and columns)
Crystal: 26 atoms, lattice volume = 793.548 Å³
Starting moments: Σ|m| = 53.5 μB on 14 of 26 sites
SCF iter   1: dr2=1.53e3  M=69.866 μB ∫|m|=72.268 μB
SCF iter   2: dr2=1.44e2  M=55.290 μB ∫|m|=57.491 μB
SCF iter  30: F=-226046.174341 eV  dr2=9.91e-1  M=52.362 μB ∫|m|=56.091 μB
SCF iter  59: F=-226047.023631 eV  dr2=1.72e-5  M=52.391 μB ∫|m|=56.056 μB
SCF converged after 59 iterations
Magnetization: 52.3906 μB (227.1953 up, 174.8047 down)
Absolute magnetization: 56.0613 μB (∫|ρ↑−ρ↓|, with the PAW one-centre terms)
E sigma→0 (E₀):  -226047.009917 eV

Our DFT code, spin-polarised r²SCAN+U with U in eV of Sm 4.53 (matched to HSE06), polymorph F3 (state F3-28), seeded moments: free atoms (some lines and columns)
Crystal: 52 atoms, lattice volume = 1614.316 Å³
Starting moments: Σ|m| = 100 μB on 20 of 52 sites
SCF iter   1: F=-450690.735639 eV  dr2=1.51e3  M=146.016 μB ∫|m|=149.234 μB
SCF iter   2: F=-450485.559528 eV  dr2=1.56e3  M=100.992 μB ∫|m|=110.347 μB
SCF iter  32: F=-451872.437577 eV  dr2=2.27e2  M=94.833 μB ∫|m|=114.403 μB
SCF iter  63: F=-452089.367577 eV  dr2=1.38e-5  M=92.192 μB ∫|m|=109.554 μB
SCF converged after 63 iterations
Magnetization: 92.1921 μB (448.0961 up, 355.9039 down)
Absolute magnetization: 109.9204 μB (∫|ρ↑−ρ↓|, with the PAW one-centre terms)
E sigma→0 (E₀):  -452089.346716 eV

Our DFT code, spin-polarised r²SCAN+U with U in eV of Sm 4.53 (matched to HSE06), polymorph F3 (state F3-28), seeded moments: nominal charges (some lines and columns)
Crystal: 52 atoms, lattice volume = 1614.316 Å³
Starting moments: Σ|m| = 95 μB on 20 of 52 sites
SCF iter   1: dr2=1.37e3  M=123.140 μB ∫|m|=127.995 μB
SCF iter   2: dr2=3.10e2  M=115.196 μB ∫|m|=120.832 μB
SCF iter  36: F=-452087.909160 eV  dr2=1.79e0  M=70.257 μB ∫|m|=109.888 μB
SCF iter  71: F=-452089.501933 eV  dr2=8.91e-6  M=70.305 μB ∫|m|=109.894 μB
SCF converged after 71 iterations
Magnetization: 70.3053 μB (437.1527 up, 366.8473 down)
Absolute magnetization: 110.2760 μB (∫|ρ↑−ρ↓|, with the PAW one-centre terms)
E sigma→0 (E₀):  -452089.483144 eV

Our DFT code, spin-polarised r²SCAN+U with U in eV of Sm 4.53 (matched to HSE06), polymorph F3 (state F3-28), seeded moments: last state (some lines and columns)
Crystal: 52 atoms, lattice volume = 1614.316 Å³
Starting moments: Σ|m| = 107.12 μB on 29 of 52 sites
SCF iter   1: dr2=1.20e3  M=130.357 μB ∫|m|=135.068 μB
SCF iter   2: dr2=1.29e2  M=109.204 μB ∫|m|=115.401 μB
SCF iter  24: F=-452090.564472 eV  dr2=2.96e-1  M=104.591 μB ∫|m|=112.132 μB
SCF iter  47: F=-452090.811438 eV  dr2=2.97e-5  M=104.349 μB ∫|m|=112.103 μB
SCF converged after 47 iterations
Magnetization: 104.3485 μB (454.1743 up, 349.8257 down)
Absolute magnetization: 112.1131 μB (∫|ρ↑−ρ↓|, with the PAW one-centre terms)
E sigma→0 (E₀):  -452090.788573 eV

Our DFT code, spin-polarised r²SCAN+U with U in eV of Sm 4.0 (a trial value), polymorph S31, seeded moments: free atoms (some lines and columns)
Crystal: 52 atoms, lattice volume = 1617.605 Å³
Starting moments: Σ|m| = 100 μB on 20 of 52 sites
SCF iter   1: F=-449166.347441 eV  dr2=3.07e3  M=145.604 μB ∫|m|=150.085 μB
SCF iter   2: F=-448607.284101 eV  dr2=3.46e3  M=100.388 μB ∫|m|=110.019 μB
SCF iter  19: F=-449849.039004 eV  dr2=2.34e3  M=69.152 μB ∫|m|=103.699 μB
SCF iter  37: F=-452092.359735 eV  dr2=1.35e-5  M=72.762 μB ∫|m|=111.255 μB
SCF converged after 37 iterations
Magnetization: 72.7624 μB (438.3812 up, 365.6188 down)
Absolute magnetization: 111.2658 μB (∫|ρ↑−ρ↓|, with the PAW one-centre terms)
E sigma→0 (E₀):  -452092.326745 eV

Our DFT code, spin-polarised r²SCAN+U with U in eV of Sm 4.0 (a trial value), polymorph S31, seeded moments: nominal charges (some lines and columns)
Crystal: 52 atoms, lattice volume = 1617.605 Å³
Starting moments: Σ|m| = 95 μB on 20 of 52 sites
SCF iter   1: dr2=3.41e3  M=136.766 μB ∫|m|=141.146 μB
SCF iter   2: dr2=3.30e2  M=109.545 μB ∫|m|=115.490 μB
SCF iter  16: F=-452092.012171 eV  dr2=2.95e-1  M=103.239 μB ∫|m|=111.407 μB
SCF iter  31: F=-452092.294231 eV  dr2=1.03e-5  M=103.238 μB ∫|m|=111.607 μB
SCF converged after 31 iterations
Magnetization: 103.2384 μB (453.6192 up, 350.3808 down)
Absolute magnetization: 111.6166 μB (∫|ρ↑−ρ↓|, with the PAW one-centre terms)
E sigma→0 (E₀):  -452092.261063 eV

Our DFT code, spin-polarised r²SCAN+U with U in eV of Sm 4.0 (a trial value), polymorph S31, seeded moments: last state (some lines and columns)
Crystal: 52 atoms, lattice volume = 1617.605 Å³
Starting moments: Σ|m| = 105.7 μB on 26 of 52 sites
SCF iter   1: dr2=3.28e3  M=142.461 μB ∫|m|=146.897 μB
SCF iter   2: dr2=2.21e2  M=108.928 μB ∫|m|=113.447 μB
SCF iter  38: F=-452092.234464 eV  dr2=6.13e-2  M=103.608 μB ∫|m|=111.471 μB
SCF iter  75: F=-452092.283801 eV  dr2=2.22e-5  M=103.590 μB ∫|m|=111.451 μB
SCF converged after 75 iterations
Magnetization: 103.5897 μB (453.7948 up, 350.2052 down)
Absolute magnetization: 111.4602 μB (∫|ρ↑−ρ↓|, with the PAW one-centre terms)
E sigma→0 (E₀):  -452092.248440 eV

Our DFT code, spin-polarised r²SCAN+U with U in eV of Sm 4.0 (a trial value), polymorph S35, seeded moments: free atoms (some lines and columns)
Crystal: 26 atoms, lattice volume = 808.519 Å³
Starting moments: Σ|m| = 50 μB on 10 of 26 sites
SCF iter   1: F=-224612.809540 eV  dr2=1.50e3  M=72.298 μB ∫|m|=74.591 μB
SCF iter   2: F=-224108.754473 eV  dr2=1.93e3  M=51.589 μB ∫|m|=55.857 μB
SCF iter  36: F=-224250.404828 eV  dr2=1.83e3  M=41.866 μB ∫|m|=46.034 μB
SCF iter  70: F=-226038.652603 eV  dr2=2.30e-6  M=39.713 μB ∫|m|=43.244 μB
SCF converged after 70 iterations
Magnetization: 39.7128 μB (220.8564 up, 181.1436 down)
Absolute magnetization: 46.1572 μB (∫|ρ↑−ρ↓|, with the PAW one-centre terms)
E sigma→0 (E₀):  -226038.636607 eV

Our DFT code, spin-polarised r²SCAN+U with U in eV of Sm 4.0 (a trial value), polymorph S35, seeded moments: nominal charges (some lines and columns)
Crystal: 26 atoms, lattice volume = 808.519 Å³
Starting moments: Σ|m| = 47.5 μB on 10 of 26 sites
SCF iter   1: dr2=1.72e3  M=68.989 μB ∫|m|=71.055 μB
SCF iter   2: dr2=2.00e4  M=22.656 μB ∫|m|=26.126 μB
SCF iter  22: F=-225055.886546 eV  dr2=1.02e3  M=61.407 μB ∫|m|=63.451 μB
SCF iter  43: F=-226046.253426 eV  dr2=2.08e-6  M=52.218 μB ∫|m|=55.573 μB
SCF converged after 43 iterations
Magnetization: 52.2178 μB (227.1089 up, 174.8911 down)
Absolute magnetization: 55.5808 μB (∫|ρ↑−ρ↓|, with the PAW one-centre terms)
E sigma→0 (E₀):  -226046.233784 eV

Our DFT code, spin-polarised r²SCAN+U with U in eV of Sm 4.0 (a trial value), polymorph S35, seeded moments: last state (some lines and columns)
Crystal: 26 atoms, lattice volume = 808.519 Å³
Starting moments: Σ|m| = 52.86 μB on 13 of 26 sites
SCF iter   1: dr2=1.64e3  M=70.585 μB ∫|m|=73.053 μB
SCF iter   2: dr2=1.02e2  M=54.635 μB ∫|m|=56.980 μB
SCF iter  28: F=-226046.089478 eV  dr2=1.92e-1  M=52.211 μB ∫|m|=55.591 μB
SCF iter  55: F=-226046.253421 eV  dr2=1.53e-6  M=52.218 μB ∫|m|=55.574 μB
SCF converged after 55 iterations
Magnetization: 52.2183 μB (227.1091 up, 174.8909 down)
Absolute magnetization: 55.5810 μB (∫|ρ↑−ρ↓|, with the PAW one-centre terms)
E sigma→0 (E₀):  -226046.233777 eV

Our DFT code, spin-polarised r²SCAN+U with U in eV of Sm 4.31 (matched to HSE06), polymorph S46, seeded moments: free atoms (some lines and columns)
Crystal: 26 atoms, lattice volume = 815.205 Å³
Starting moments: Σ|m| = 50 μB on 10 of 26 sites
SCF iter   1: F=-224584.456740 eV  dr2=1.53e3  M=72.648 μB ∫|m|=74.793 μB
SCF iter   2: F=-224004.791784 eV  dr2=2.03e3  M=54.045 μB ∫|m|=57.753 μB
SCF iter  42: F=-225999.511659 eV  dr2=5.02e1  M=51.195 μB ∫|m|=54.571 μB
SCF iter  83: F=-226044.087194 eV  dr2=2.89e-6  M=50.050 μB ∫|m|=53.480 μB
SCF converged after 83 iterations
Magnetization: 50.0503 μB (226.0251 up, 175.9749 down)
Absolute magnetization: 53.8521 μB (∫|ρ↑−ρ↓|, with the PAW one-centre terms)
E sigma→0 (E₀):  -226044.070900 eV

Our DFT code, spin-polarised r²SCAN+U with U in eV of Sm 4.31 (matched to HSE06), polymorph S46, seeded moments: nominal charges (some lines and columns)
Crystal: 26 atoms, lattice volume = 815.205 Å³
Starting moments: Σ|m| = 47.5 μB on 10 of 26 sites
SCF iter   1: dr2=1.69e3  M=68.202 μB ∫|m|=70.361 μB
SCF iter   2: dr2=1.49e2  M=56.338 μB ∫|m|=58.978 μB
SCF iter  25: F=-226044.050689 eV  dr2=3.48e-2  M=50.081 μB ∫|m|=53.632 μB
SCF iter  48: F=-226044.160943 eV  dr2=8.31e-7  M=50.166 μB ∫|m|=53.442 μB
SCF converged after 48 iterations
Magnetization: 50.1655 μB (226.0828 up, 175.9172 down)
Absolute magnetization: 53.8152 μB (∫|ρ↑−ρ↓|, with the PAW one-centre terms)
E sigma→0 (E₀):  -226044.142983 eV

Our DFT code, spin-polarised r²SCAN+U with U in eV of Sm 4.31 (matched to HSE06), polymorph S46, seeded moments: last state (some lines and columns)
Crystal: 26 atoms, lattice volume = 815.205 Å³
Starting moments: Σ|m| = 52.85 μB on 12 of 26 sites
SCF iter   1: dr2=1.59e3  M=69.998 μB ∫|m|=72.662 μB
SCF iter   2: dr2=1.03e2  M=55.599 μB ∫|m|=58.217 μB
SCF iter  31: F=-213838.778132 eV  dr2=1.23e4  M=20.090 μB ∫|m|=23.946 μB
SCF iter  60: F=-226045.586147 eV  dr2=1.16e-6  M=52.445 μB ∫|m|=55.579 μB
SCF converged after 60 iterations
Magnetization: 52.4451 μB (227.2225 up, 174.7775 down)
Absolute magnetization: 55.5847 μB (∫|ρ↑−ρ↓|, with the PAW one-centre terms)
E sigma→0 (E₀):  -226045.569309 eV

Our DFT code, spin-polarised r²SCAN+U with U in eV of Sm 4.26 (matched to HSE06), polymorph S58, seeded moments: nominal charges (some lines and columns)
Crystal: 26 atoms, lattice volume = 811.832 Å³
Starting moments: Σ|m| = 47.5 μB on 10 of 26 sites
SCF iter   1: dr2=1.69e3  M=68.542 μB ∫|m|=70.640 μB
SCF iter   2: dr2=1.49e2  M=56.202 μB ∫|m|=58.891 μB
SCF iter  20: F=-226045.608675 eV  dr2=2.85e-1  M=52.234 μB ∫|m|=55.443 μB
SCF iter  39: F=-226045.872843 eV  dr2=4.60e-6  M=52.238 μB ∫|m|=55.564 μB
SCF converged after 39 iterations
Magnetization: 52.2381 μB (227.1190 up, 174.8810 down)
Absolute magnetization: 55.5730 μB (∫|ρ↑−ρ↓|, with the PAW one-centre terms)
E sigma→0 (E₀):  -226045.857151 eV

Our DFT code, spin-polarised r²SCAN+U with U in eV of Sm 4.26 (matched to HSE06), polymorph S58, seeded moments: last state (some lines and columns)
Crystal: 26 atoms, lattice volume = 811.832 Å³
Starting moments: Σ|m| = 52.77 μB on 13 of 26 sites
SCF iter   1: dr2=1.64e3  M=70.141 μB ∫|m|=72.558 μB
SCF iter   2: dr2=1.01e2  M=54.677 μB ∫|m|=57.025 μB
SCF iter  30: F=-226045.845364 eV  dr2=1.22e-2  M=52.283 μB ∫|m|=55.466 μB
SCF iter  59: F=-226045.854007 eV  dr2=2.18e-5  M=52.280 μB ∫|m|=55.458 μB
SCF converged after 59 iterations
Magnetization: 52.2796 μB (227.1398 up, 174.8602 down)
Absolute magnetization: 55.4654 μB (∫|ρ↑−ρ↓|, with the PAW one-centre terms)
E sigma→0 (E₀):  -226045.836533 eV

Our DFT code, spin-polarised r²SCAN+U with U in eV of Sm 4.0 (a trial value), polymorph S68, seeded moments: free atoms (some lines and columns)
Crystal: 52 atoms, lattice volume = 1622.073 Å³
Starting moments: Σ|m| = 100 μB on 20 of 52 sites
SCF iter   1: F=-449159.425445 eV  dr2=3.08e3  M=145.437 μB ∫|m|=149.796 μB
SCF iter   2: F=-448334.624652 eV  dr2=3.74e3  M=103.707 μB ∫|m|=111.710 μB
SCF iter  37: F=-451943.673191 eV  dr2=1.54e2  M=99.408 μB ∫|m|=113.451 μB
SCF iter  72: F=-452090.949844 eV  dr2=2.63e-6  M=95.697 μB ∫|m|=109.162 μB
SCF converged after 72 iterations
Magnetization: 95.6972 μB (449.8486 up, 354.1514 down)
Absolute magnetization: 109.5332 μB (∫|ρ↑−ρ↓|, with the PAW one-centre terms)
E sigma→0 (E₀):  -452090.916965 eV

Our DFT code, spin-polarised r²SCAN+U with U in eV of Sm 4.0 (a trial value), polymorph S68, seeded moments: nominal charges (some lines and columns)
Crystal: 52 atoms, lattice volume = 1622.073 Å³
Starting moments: Σ|m| = 95 μB on 20 of 52 sites
SCF iter   1: dr2=3.44e3  M=137.552 μB ∫|m|=141.730 μB
SCF iter   2: dr2=3.12e2  M=111.575 μB ∫|m|=116.992 μB
SCF iter  22: F=-452092.381903 eV  dr2=1.12e-2  M=103.853 μB ∫|m|=111.161 μB
SCF iter  43: F=-452092.408731 eV  dr2=1.73e-5  M=103.859 μB ∫|m|=111.192 μB
SCF converged after 43 iterations
Magnetization: 103.8591 μB (453.9296 up, 350.0704 down)
Absolute magnetization: 111.2004 μB (∫|ρ↑−ρ↓|, with the PAW one-centre terms)
E sigma→0 (E₀):  -452092.372887 eV

Our DFT code, spin-polarised r²SCAN+U with U in eV of Sm 4.0 (a trial value), polymorph S68, seeded moments: last state (some lines and columns)
Crystal: 52 atoms, lattice volume = 1622.073 Å³
Starting moments: Σ|m| = 105.36 μB on 25 of 52 sites
SCF iter   1: dr2=3.26e3  M=141.491 μB ∫|m|=146.181 μB
SCF iter   2: dr2=6.11e2  M=121.047 μB ∫|m|=125.492 μB
SCF iter  39: F=-452092.378450 eV  dr2=3.92e-2  M=103.928 μB ∫|m|=111.286 μB
SCF iter  77: F=-452092.408685 eV  dr2=4.65e-5  M=103.858 μB ∫|m|=111.188 μB
SCF converged after 77 iterations
Magnetization: 103.8576 μB (453.9288 up, 350.0712 down)
Absolute magnetization: 111.1958 μB (∫|ρ↑−ρ↓|, with the PAW one-centre terms)
E sigma→0 (E₀):  -452092.372846 eV

Our DFT code, spin-polarised r²SCAN+U with U in eV of Sm 4.0 (a trial value), polymorph S90, seeded moments: free atoms (some lines and columns)
Crystal: 52 atoms, lattice volume = 1623.995 Å³
Starting moments: Σ|m| = 100 μB on 20 of 52 sites
SCF iter   1: F=-449044.559165 eV  dr2=3.20e3  M=145.499 μB ∫|m|=150.144 μB
SCF iter   2: F=-448280.376482 eV  dr2=3.79e3  M=103.895 μB ∫|m|=112.137 μB
SCF iter  32: F=-371445.569599 eV  dr2=8.29e4  M=34.275 μB ∫|m|=49.681 μB
SCF iter  62: F=-452090.050610 eV  dr2=1.30e-5  M=88.478 μB ∫|m|=107.859 μB
SCF converged after 62 iterations
Magnetization: 88.4780 μB (446.2390 up, 357.7610 down)
Absolute magnetization: 108.9666 μB (∫|ρ↑−ρ↓|, with the PAW one-centre terms)
E sigma→0 (E₀):  -452090.009464 eV

Our DFT code, spin-polarised r²SCAN+U with U in eV of Sm 4.0 (a trial value), polymorph S90, seeded moments: nominal charges (some lines and columns)
Crystal: 52 atoms, lattice volume = 1623.995 Å³
Starting moments: Σ|m| = 95 μB on 20 of 52 sites
SCF iter   1: dr2=3.56e3  M=137.402 μB ∫|m|=141.597 μB
SCF iter   2: dr2=3.35e2  M=109.779 μB ∫|m|=115.948 μB
SCF iter  23: F=-452092.361822 eV  dr2=3.68e-2  M=104.059 μB ∫|m|=111.536 μB
SCF iter  44: F=-452092.402051 eV  dr2=5.66e-6  M=104.294 μB ∫|m|=111.642 μB
SCF converged after 44 iterations
Magnetization: 104.2939 μB (454.1470 up, 349.8530 down)
Absolute magnetization: 111.6559 μB (∫|ρ↑−ρ↓|, with the PAW one-centre terms)
E sigma→0 (E₀):  -452092.361912 eV

Our DFT code, spin-polarised r²SCAN+U with U in eV of Sm 4.0 (a trial value), polymorph S90, seeded moments: last state (some lines and columns)
Crystal: 52 atoms, lattice volume = 1623.995 Å³
Starting moments: Σ|m| = 106.1 μB on 27 of 52 sites
SCF iter   1: dr2=3.33e3  M=141.169 μB ∫|m|=146.092 μB
SCF iter   2: dr2=2.15e2  M=109.651 μB ∫|m|=115.332 μB
SCF iter  10: F=-451944.246337 eV  dr2=1.61e2  M=107.766 μB ∫|m|=113.389 μB
SCF iter  19: F=-452092.402044 eV  dr2=1.67e-5  M=104.301 μB ∫|m|=111.645 μB
SCF converged after 19 iterations
Magnetization: 104.3013 μB (454.1506 up, 349.8494 down)
Absolute magnetization: 111.6588 μB (∫|ρ↑−ρ↓|, with the PAW one-centre terms)
E sigma→0 (E₀):  -452092.361947 eV
